# A pull to the peak of the stress for S1: Na2Cu4TeCl8

Its self-consistent runs, the preliminary ones and those for corrections included. Energies and band edges depend on the cutoff and k-points, and different programs and functionals share no zero. A gap that is reported also takes in k-points off these meshes
| Program | Functional | Cutoff (eV) | Cell | Å³/atom | k-points | Energy (eV) | Band edges on its mesh (eV) | Pressure (GPa) | Largest force (eV/Å) |
| --- | --- | --- | --- | --- | --- | --- | --- | --- | --- |
| Our DFT code | r2scan+rvv10 | 500 | Na4Cu8Te2Cl16 | 22.200 | 10 | −90334.57576 | 5.1393 6.8029 | −0.009 | 0.0083 |
| Our DFT code | r2scan+rvv10 | 500 | Na4Cu8Te2Cl16 | 22.200 | 28 | −90334.57580 | 5.1514 6.8029 | −0.009 | 0.0083 |
| Our DFT code | r2scan+rvv10 | 500 | Na4Cu8Te2Cl16 | 22.296 | 13 | −90334.57032 | 5.0909 6.7856 | −0.075 | 0.0017 |
| Our DFT code | r2scan+rvv10 | 500 | Na4Cu8Te2Cl16 | 22.562 | 13 | −90334.55937 | 4.9629 6.6659 | −0.396 | 0.0009 |
| Our DFT code | r2scan+rvv10 | 500 | Na4Cu8Te2Cl16 | 22.468 | 13 | −90334.56443 | 5.0087 6.6852 | −0.263 | 0.0013 |
| Our DFT code | r2scan+rvv10 | 500 | Na4Cu8Te2Cl16 | 22.295 | 13 | −90334.56422 | 5.0926 6.7906 | −0.065 | 0.0020 |
| Our DFT code | r2scan+rvv10 | 500 | Na4Cu8Te2Cl16 | 22.304 | 13 | −90334.57055 | 5.0874 6.7782 | −0.084 | 0.0022 |
| Our DFT code | r2scan+rvv10 | 500 | Na4Cu8Te2Cl16 | 22.603 | 13 | −90334.49990 | 4.9404 6.6348 | −0.275 | 0.0007 |
| Our DFT code | r2scan+rvv10 | 500 | Na4Cu8Te2Cl16 | 22.618 | 13 | −90334.50003 | 4.9333 6.6281 | −0.290 | 0.0022 |
| Our DFT code | r2scan+rvv10 | 500 | Na4Cu8Te2Cl16 | 23.008 | 13 | −90334.30691 | 4.7799 6.4337 | −0.508 | 0.0021 |
| Our DFT code | r2scan+rvv10 | 500 | Na4Cu8Te2Cl16 | 23.000 | 13 | −90334.30694 | 4.7840 6.4398 | −0.497 | 0.0022 |
| Our DFT code | r2scan+rvv10 | 500 | Na4Cu8Te2Cl16 | 23.350 | 13 | −90334.03442 | 4.6768 6.2397 | −0.677 | 0.0014 |
| Our DFT code | r2scan+rvv10 | 500 | Na4Cu8Te2Cl16 | 23.325 | 13 | −90334.03602 | 4.7416 6.1784 | −0.640 | 0.0017 |
| Our DFT code | r2scan+rvv10 | 500 | Na4Cu8Te2Cl16 | 23.195 | 13 | −90334.03515 | 4.8315 6.2197 | −0.485 | 0.0018 |
| Our DFT code | r2scan+rvv10 | 500 | Na4Cu8Te2Cl16 | 23.291 | 13 | −90334.03798 | 4.7755 6.1788 | −0.591 | 0.0009 |
| Our DFT code | r2scan+rvv10 | 500 | Na4Cu8Te2Cl16 | 23.549 | 13 | −90333.74879 | 4.7439 5.9665 | −0.679 | 0.0015 |
| Our DFT code | r2scan+rvv10 | 500 | Na4Cu8Te2Cl16 | 23.526 | 13 | −90333.74898 | 4.7539 5.9701 | −0.664 | 0.0021 |
| Our DFT code | r2scan+rvv10 | 500 | Na4Cu8Te2Cl16 | 23.504 | 13 | −90333.74911 | 4.7678 5.9755 | −0.658 | 0.0014 |
| Our DFT code | r2scan+rvv10 | 500 | Na4Cu8Te2Cl16 | 23.428 | 13 | −90333.74891 | 4.8056 5.9955 | −0.604 | 0.0017 |
| Our DFT code | r2scan+rvv10 | 500 | Na4Cu8Te2Cl16 | 23.481 | 13 | −90333.74920 | 4.7800 5.9846 | −0.644 | 0.0010 |
| Our DFT code | r2scan+rvv10 | 500 | Na4Cu8Te2Cl16 | 23.633 | 13 | −90333.58754 | 4.7141 5.8994 | −0.557 | 0.0023 |
| Our DFT code | r2scan+rvv10 | 500 | Na4Cu8Te2Cl16 | 23.536 | 13 | −90333.63878 | 4.7466 5.9543 | −0.465 | 0.0018 |
| Our DFT code | r2scan+rvv10 | 500 | Na4Cu8Te2Cl16 | 23.144 | 13 | −90333.65488 | 4.9237 6.0853 | −0.159 | 0.0015 |
| Our DFT code | r2scan+rvv10 | 500 | Na4Cu8Te2Cl16 | 23.169 | 13 | −90333.65656 | 4.9114 6.0736 | −0.182 | 0.0021 |
| Our DFT code | r2scan+rvv10 | 500 | Na4Cu8Te2Cl16 | 23.215 | 13 | −90333.65739 | 4.8903 6.0535 | −0.228 | 0.0023 |
| Our DFT code | r2scan+rvv10 | 500 | Na4Cu8Te2Cl16 | 23.391 | 13 | −90333.89588 | 4.7789 6.0710 | −0.610 | 0.0017 |
| Our DFT code | r2scan+rvv10 | 500 | Na4Cu8Te2Cl16 | 23.407 | 13 | −90333.89591 | 4.7711 6.0656 | −0.625 | 0.0018 |
| Our DFT code | r2scan+rvv10 | 500 | Na4Cu8Te2Cl16 | 23.562 | 13 | −90333.66018 | 4.7316 5.9531 | −0.500 | 0.0014 |
| Our DFT code | r2scan+rvv10 | 500 | Na4Cu8Te2Cl16 | 23.456 | 13 | −90333.69242 | 4.7683 6.0084 | −0.409 | 0.0020 |
| Our DFT code | r2scan+rvv10 | 500 | Na4Cu8Te2Cl16 | 23.116 | 13 | −90333.70212 | 4.9214 6.1244 | −0.126 | 0.0027 |
| Our DFT code | r2scan+rvv10 | 500 | Na4Cu8Te2Cl16 | 23.170 | 13 | −90333.70324 | 4.8956 6.1028 | −0.177 | 0.0020 |
| Our DFT code | r2scan+rvv10 | 500 | Na4Cu8Te2Cl16 | 23.195 | 13 | −90333.70363 | 4.8830 6.0918 | −0.204 | 0.0021 |
| Our DFT code | r2scan+rvv10 | 500 | Na4Cu8Te2Cl16 | 23.198 | 13 | −90333.70366 | 4.8822 6.0911 | −0.207 | 0.0016 |
| Our DFT code | r2scan+rvv10 | 500 | Na4Cu8Te2Cl16 | 23.445 | 13 | −90333.82283 | 4.7755 6.0207 | −0.626 | 0.0019 |
| Our DFT code | r2scan+rvv10 | 500 | Na4Cu8Te2Cl16 | 23.462 | 13 | −90333.82288 | 4.7683 6.0166 | −0.638 | 0.0014 |
| Our DFT code | r2scan+rvv10 | 500 | Na4Cu8Te2Cl16 | 23.514 | 13 | −90333.67775 | 4.7727 5.9488 | −0.658 | 0.0026 |
| Our DFT code | r2scan+rvv10 | 500 | Na4Cu8Te2Cl16 | 23.426 | 13 | −90333.67873 | 4.8098 5.9674 | −0.592 | 0.0017 |
| Our DFT code | r2scan+rvv10 | 500 | Na4Cu8Te2Cl16 | 23.445 | 13 | −90333.67877 | 4.8022 5.9626 | −0.609 | 0.0021 |
